# A search for the full decomposition for F3-1: Ru5W3O20

Its self-consistent runs, the preliminary ones and those for corrections included. Energies and band edges depend on the cutoff and k-points, and different programs and functionals share no zero
| Program | Functional | Cutoff (eV) | Cell | Å³/atom | k-points | Energy (eV) | Pressure (GPa) | Largest force (eV/Å) |
| --- | --- | --- | --- | --- | --- | --- | --- | --- |
| VASP | r2scan+rvv10 (spin) | 500 | Ru4O10 | 10.544 | 13 | −171.80389 |  | 0.5710 |
| VASP | r2scan+rvv10 | 600 | Ru4O10 | 10.347 | 18 | −171.86504 | 0.039 | 0.0217 |
| VASP | r2scan+rvv10 (spin) | 500 | Ru4O10 | 10.347 | 31 | −171.81022 |  | 0.0680 |
| VASP | r2scan+rvv10 | 500 | Ru4O10 | 10.347 | 31 | −171.80957 |  | 0.0681 |
| VASP | r2scan+rvv10 (spin) | 500 | Ru4O10 | 10.347 | 31 | −172.20051 |  | 0.1795 |
| VASP | r2scan+rvv10 (spin) | 500 | Ru4O10 | 10.347 | 31 | −171.80950 |  | 0.0686 |
| VASP | r2scan+rvv10 (spin) | 500 | Ru4O10 | 10.347 | 31 | −171.90402 |  | 0.4392 |
| VASP | r2scan+rvv10 (spin) | 500 | Ru8O20 | 10.347 | 18 | −343.92293 |  | 0.3123 |
| VASP | r2scan+rvv10 (spin) | 600 | Ru4O10 | 10.450 | 18 | −172.28283 | 0.110 | 0.0060 |
| VASP | r2scan+rvv10 (spin) | 600 | Ru4O10 | 10.450 | 104 | −172.28425 | 0.040 | 0.0164 |
| VASP | r2scan+rvv10 (spin) | 500 | Ru2O4 | 10.396 | 15 | −80.16348 |  | 0.1386 |
| VASP | r2scan+rvv10 | 600 | Ru2O4 | 10.327 | 24 | −80.19025 | −0.016 | 0.0177 |
| VASP | r2scan+rvv10 (spin) | 500 | Ru2O4 | 10.327 | 33 | −80.16431 |  | 0.0301 |
| VASP | r2scan+rvv10 | 500 | Ru2O4 | 10.327 | 33 | −80.16432 |  | 0.0307 |
| VASP | r2scan+rvv10 (spin) | 500 | Ru2O4 | 10.327 | 33 | −80.23112 |  | 0.1119 |
| VASP | r2scan+rvv10 (spin) | 500 | Ru4O8 | 10.327 | 18 | −160.34612 |  | 0.3556 |
| VASP | r2scan+rvv10 (spin) | 500 | Ru4O8 | 10.327 | 32 | −160.32042 |  | 0.1980 |
| VASP | r2scan+rvv10 (spin) | 500 | Ru4O8 | 10.327 | 17 | −160.34830 |  | 0.3839 |
| VASP | r2scan+rvv10 (spin) | 600 | Ru4O8 | 10.333 | 13 | −160.41010 | 0.024 | 0.0029 |
| VASP | r2scan+rvv10 (spin) | 600 | Ru4O8 | 10.324 | 13 | −160.40806 | −0.024 | 0.0008 |
| VASP | r2scan+rvv10 (spin) | 600 | Ru2O4 | 10.422 | 24 | −80.24957 | 0.023 | 0.0257 |
| VASP | r2scan+rvv10 (spin) | 600 | Ru2O4 | 10.422 | 84 | −80.25477 | −0.007 | 0.0274 |
| VASP | r2scan+rvv10 (spin) | 500 | W8O24 | 13.453 | 10 | −637.95511 |  | 0.4422 |
| VASP | r2scan+rvv10 | 600 | W8O24 | 12.763 | 6 | −638.16627 | −0.045 | 0.0142 |
| VASP | r2scan+rvv10 | 600 | W8O24 | 12.763 | 26 | −638.22360 | −0.052 | 0.0675 |
| VASP | r2scan+rvv10 (spin) | 500 | Ru6W2 | 13.992 | 12 | −255.70202 |  | 0.0340 |
| VASP | r2scan+rvv10 | 600 | Ru6W2 | 13.948 | 12 | −255.78856 | 0.141 | 0.0124 |
| VASP | r2scan+rvv10 (spin) | 500 | Ru6W2 | 13.948 | 35 | −255.77101 |  | 0.0852 |
| VASP | r2scan+rvv10 | 500 | Ru6W2 | 13.948 | 35 | −255.77101 |  | 0.0895 |
| VASP | r2scan+rvv10 | 600 | Ru6W2 | 13.948 | 50 | −255.84736 | 0.114 | 0.0699 |
| VASP | r2scan+rvv10 (spin) | 500 | Ru13W3 | 13.895 | 8 | −483.13540 |  | 0.2080 |
| VASP | r2scan+rvv10 | 600 | Ru13W3 | 13.817 | 8 | −483.32098 | −0.003 | 0.0079 |
| VASP | r2scan+rvv10 (spin) | 500 | Ru13W3 | 13.817 | 21 | −483.23319 |  | 0.0638 |
| VASP | r2scan+rvv10 | 500 | Ru13W3 | 13.817 | 21 | −483.23318 |  | 0.0621 |
| VASP | r2scan+rvv10 | 600 | Ru13W3 | 13.817 | 30 | −483.42108 | −0.074 | 0.0607 |
